# A swap for F2-1: CrGaPRu3O9

Its self-consistent runs, the preliminary ones and those for corrections included. Energies and band edges depend on the cutoff and k-points, and different programs and functionals share no zero. A gap that is reported also takes in k-points off these meshes
| Program | Functional | Cutoff (eV) | Cell | Å³/atom | k-points | Energy (eV) | Band edges on its mesh (eV) | Pressure (GPa) | Largest force (eV/Å) |
| --- | --- | --- | --- | --- | --- | --- | --- | --- | --- |
| Our DFT code | r2scan+rvv10 (spin) | 500 | Ga4Cr4Ru12P4O36 | 10.643 | 10 | −122848.20960 | 12.3918 12.8084 | −0.255 | 0.1682 |
| Our DFT code | r2scan+rvv10 (spin) | 500 | Ga4Cr4Ru12P4O36 | 10.633 | 19 | −122848.21734 | 12.4229 12.8255 | −0.004 | 0.0078 |
| Our DFT code | r2scan+rvv10 (spin) | 500 | Ga4Cr4Ru12P4O36 | 10.633 | 52 | −122848.21729 | 12.4229 12.8230 | −0.004 | 0.0078 |
| Our DFT code | r2scan+rvv10 (spin) | 500 | Ga4Cr4Ru12P4O36 | 10.633 | 38 | −122848.21730 | 12.4179 12.8277 | −0.004 | 0.0078 |
| Our DFT code | r2scan+rvv10 (spin) | 500 | Ga8Cr8Ru24P8O72 | 10.633 | 6 | −245696.29285 | 12.4112 12.8081 | −0.128 | 0.0218 |
| Our DFT code | r2scan+rvv10 (spin) | 500 | Ga8Cr8Ru24P8O72 | 10.633 | 6 | −245696.27698 | 12.4030 12.8097 | −0.123 | 0.1668 |
| Our DFT code | r2scan+rvv10 (spin) | 500 | Ru24Ga8Cr8P8O72 | 10.633 | 6 | −245695.59498 |  | −0.031 | 0.0253 |
| Our DFT code | r2scan+rvv10 (spin) | 500 | Ru24Ga8Cr8P8O72 | 10.633 | 6 | −245695.53097 |  | 0.008 | 0.4442 |
| Our DFT code | r2scan+rvv10 (spin) | 500 | Ga8Ru24Cr8P8O72 | 10.633 | 6 | −245695.25060 |  | 0.371 | 0.0175 |
| Our DFT code | r2scan+rvv10 (spin) | 500 | Ga8Ru24Cr8P8O72 | 10.633 | 6 | −245695.21502 |  | 0.395 | 0.2700 |
| Our DFT code | r2scan+rvv10 (spin) | 500 | Ga8Ru24Cr8P8O72 | 10.633 | 6 | −245695.25060 |  | 0.371 | 0.0174 |
| Our DFT code | r2scan+rvv10 (spin) | 500 | Ga4Cr4Ru12P4O36 | 10.633 | 38 | −122848.21730 | 12.4178 12.8230 | −0.004 | 0.0078 |
| Our DFT code | r2scan+rvv10 (spin) | 500 | Ga4Cr4Ru12P4O36 | 10.633 | 38 | −122848.21730 | 12.4179 12.8277 |  |  |
| Our DFT code | r2scan+rvv10 (spin) | 500 | Ga4Cr4Ru12P4O36 | 10.633 | 10 | −122848.21736 | 12.4229 12.8230 | −0.004 | 0.0078 |
| Our DFT code | r2scan+rvv10 (spin) | 500 | Ga8Cr8Ru24P8O72 | 10.633 | 19 | −245696.29273 | 12.4161 12.8081 | −0.128 | 0.0221 |
| Our DFT code | r2scan+rvv10 (spin) | 500 | Ga8Cr8Ru24P8O72 | 10.633 | 6 | −245696.43470 | 12.4224 12.8230 | −0.002 | 0.0084 |
